# A shear to the peak of the stress for F1-1: NaInAgHgO2

Its self-consistent runs, the preliminary ones and those for corrections included. Energies and band edges depend on the cutoff and k-points, and different programs and functionals share no zero
| Program | Functional | Cutoff (eV) | Cell | Å³/atom | k-points | Energy (eV) | Pressure (GPa) | Largest force (eV/Å) |
| --- | --- | --- | --- | --- | --- | --- | --- | --- |
| Our DFT code | r2scan+rvv10 | 500 | Na6Ag6Hg6In6O12 | 15.512 | 33 | −177979.95756 | 0.002 | 0.0063 |
| Our DFT code | r2scan+rvv10 | 500 | Na6Ag6Hg6In6O12 | 15.512 | 48 | −177979.96113 | 0.005 | 0.0529 |
| Our DFT code | r2scan+rvv10 | 500 | Na6Ag6Hg6In6O12 | 15.512 | 71 | −177979.96715 | −0.016 | 0.0007 |
| Our DFT code | r2scan+rvv10 | 500 | Na6Ag6Hg6In6O12 | 15.668 | 71 | −177979.93854 | −0.787 | 0.0008 |
| Our DFT code | r2scan+rvv10 | 500 | Na6Ag6Hg6In6O12 | 15.668 | 71 | −177979.94544 | −0.819 | 0.0010 |
| Our DFT code | r2scan+rvv10 | 500 | Na6Ag6Hg6In6O12 | 15.668 | 71 | −177979.95033 | −0.479 | 0.0006 |
| Our DFT code | r2scan+rvv10 | 500 | Na6Ag6Hg6In6O12 | 15.512 | 71 | −177979.95695 | −0.018 | 0.0016 |
| Our DFT code | r2scan+rvv10 | 500 | Na6Ag6Hg6In6O12 | 15.512 | 71 | −177979.96195 | 0.016 | 0.0009 |
| Our DFT code | r2scan+rvv10 | 500 | Na6Ag6Hg6In6O12 | 15.496 | 71 | −177979.96813 | 0.012 | 0.0019 |
| Our DFT code | r2scan+rvv10 | 500 | Na6Ag6Hg6In6O12 | 15.500 | 71 | −177979.96812 | −0.002 | 0.0015 |
| Our DFT code | r2scan+rvv10 | 500 | Na6Ag6Hg6In6O12 | 15.465 | 71 | −177979.91797 | 0.035 | 0.0006 |
| Our DFT code | r2scan+rvv10 | 500 | Na6Ag6Hg6In6O12 | 15.493 | 71 | −177979.92500 | 0.022 | 0.0013 |
| Our DFT code | r2scan+rvv10 | 500 | Na6Ag6Hg6In6O12 | 15.498 | 71 | −177979.92502 | −0.002 | 0.0006 |
| Our DFT code | r2scan+rvv10 | 500 | Na6Ag6Hg6In6O12 | 15.494 | 71 | −177979.93330 | 0.088 | 0.0015 |
| Our DFT code | r2scan+rvv10 | 500 | Na6Ag6Hg6In6O12 | 15.513 | 71 | −177979.93441 | −0.004 | 0.0004 |
| Our DFT code | r2scan+rvv10 | 500 | Na6Ag6Hg6In6O12 | 15.512 | 71 | −177979.93442 | 0.002 | 0.0017 |
| Our DFT code | r2scan+rvv10 | 500 | Na6Ag6Hg6In6O12 | 15.512 | 71 | −177979.93442 | 0.001 | 0.0009 |
